# A search for the full decomposition for F1-1: CrGaS3O12

Its self-consistent runs, the preliminary ones and those for corrections included. Energies and band edges depend on the cutoff and k-points, and different programs and functionals share no zero
| Program | Functional | Cutoff (eV) | Cell | Å³/atom | k-points | Energy (eV) | Pressure (GPa) | Largest force (eV/Å) |
| --- | --- | --- | --- | --- | --- | --- | --- | --- |
| VASP | r2scan+rvv10 (spin) | 500 | S2O4 | 20.294 | 12 | −45.03893 |  | 0.1771 |
| VASP | r2scan+rvv10 | 600 | S2O4 | 16.910 | 12 | −45.15052 | −0.044 | 0.0152 |
| VASP | r2scan+rvv10 | 600 | S2O4 | 16.911 | 12 | −45.15011 | 0.001 | 0.0002 |
| VASP | r2scan+rvv10 | 600 | S2O4 | 16.911 | 42 | −45.15017 | −0.020 | 0.0004 |
| VASP | r2scan+rvv10 (spin) | 500 | Cr4S4O20 | 11.253 | 8 | −260.35743 |  | 0.3457 |
| VASP | r2scan+rvv10 (spin) | 600 | Cr4S4O20 | 10.891 | 8 | −260.70029 | 0.052 | 0.0203 |
| VASP | r2scan+rvv10 (spin) | 600 | Cr4S4O20 | 10.891 | 35 | −260.57648 | 0.121 | 0.0376 |
| VASP | r2scan+rvv10 | 500 | Cr4S4O20 | 10.891 | 16 | −255.51256 |  | 0.3279 |
| VASP | r2scan+rvv10 (spin) | 500 | Cr4S4O20 | 10.891 | 16 | −260.32650 |  | 0.1121 |
| VASP | r2scan+rvv10 (spin) | 500 | Cr4S4O20 | 10.891 | 16 | −259.05680 |  | 0.3895 |
| VASP | r2scan+rvv10 (spin) | 500 | Cr4S4O20 | 10.891 | 16 | −260.33361 |  | 0.1230 |
| VASP | r2scan+rvv10 (spin) | 500 | Cr4S4O20 | 10.891 | 16 | −259.04476 |  | 0.3866 |
| VASP | r2scan+rvv10 (spin) | 500 | Cr4S4O20 | 12.428 | 12 | −257.30930 |  | 2.2167 |
| VASP | r2scan+rvv10 (spin) | 500 | Cr4S4O20 | 12.428 | 12 | −255.87574 |  | 2.1833 |
| VASP | r2scan+rvv10 (spin) | 500 | Cr4S4O20 | 12.428 | 12 | −257.30831 |  | 2.2150 |
| VASP | r2scan+rvv10 (spin) | 600 | Cr4S4O20 | 10.891 | 20 | −260.56756 | 0.115 | 0.0754 |
| VASP | r2scan+rvv10 (spin) | 500 | Cr4Ga4S12 | 20.878 | 8 | −222.61311 |  | 0.0913 |
| VASP | r2scan+rvv10 (spin) | 600 | Cr4Ga4S12 | 20.403 | 5 | −222.72927 | −0.011 | 0.0204 |
| VASP | r2scan+rvv10 | 500 | Cr4Ga4S12 | 20.403 | 8 | −212.87444 |  | 0.4915 |
| VASP | r2scan+rvv10 (spin) | 500 | Cr4Ga4S12 | 20.403 | 8 | −222.64292 |  | 0.0459 |
| VASP | r2scan+rvv10 (spin) | 500 | Cr4Ga4S12 | 20.403 | 8 | −222.60710 |  | 0.0769 |
| VASP | r2scan+rvv10 (spin) | 500 | Cr8Ga8S24 | 20.403 | 6 | −445.01446 |  | 0.1087 |
| VASP | r2scan+rvv10 (spin) | 500 | Cr4Ga4S12 | 20.403 | 8 | −222.64591 |  | 0.0456 |
| VASP | r2scan+rvv10 (spin) | 500 | Cr4Ga4S12 | 20.403 | 8 | −222.66810 |  | 0.0459 |
| VASP | r2scan+rvv10 (spin) | 500 | Cr4Ga4S12 | 20.403 | 8 | −222.59754 |  | 0.0861 |
| VASP | r2scan+rvv10 (spin) | 600 | Cr4Ga4S12 | 20.403 | 18 | −222.75872 | 0.037 | 0.0326 |
